# Searches of neighbouring compositions: Na13Li5Cu4Ag2Cl24

DFT here is VASP in r²SCAN+rVV10. “The potential” is a learned interatomic potential.

Na6Li2Cu2AgCl11, as DFT relaxed it:
P1; a 3.909, b 6.646, c 34.983, α 93.5, β 93.2, γ 90.0
Na 0.426 0.590 0.275
Na 0.972 0.447 0.368
Na 0.564 0.662 0.554
Na 0.518 0.304 0.461
Na 0.110 0.528 0.646
Na 0.379 0.233 0.182
Na 0.925 0.088 0.274
Na 0.472 0.947 0.368
Na 0.064 0.164 0.554
Na 0.018 0.804 0.461
Na 0.610 0.017 0.647
Na 0.878 0.727 0.181
Li 0.646 0.368 0.721
Li 0.753 0.879 0.935
Li 0.279 0.382 0.979
Li 0.666 0.831 0.757
Cu 0.210 0.760 0.844
Cu 0.186 0.307 0.804
Cu 0.732 0.259 0.886
Cu 0.300 0.873 0.018
Ag 0.830 0.367 0.084
Ag 0.335 0.873 0.094
Cl 0.495 0.625 0.414
Cl 0.448 0.267 0.321
Cl 0.587 0.342 0.600
Cl 0.633 0.692 0.693
Cl 0.675 0.183 0.779
Cl 0.265 0.728 0.957
Cl 0.308 0.202 0.039
Cl 0.355 0.543 0.134
Cl 0.902 0.411 0.228
Cl 0.041 0.484 0.507
Cl 0.177 0.668 0.780
Cl 0.995 0.126 0.414
Cl 0.949 0.768 0.321
Cl 0.087 0.843 0.600
Cl 0.132 0.212 0.692
Cl 0.721 0.903 0.867
Cl 0.765 0.231 0.952
Cl 0.810 0.704 0.043
Cl 0.856 0.057 0.136
Cl 0.401 0.908 0.227
Cl 0.541 0.984 0.507
Cl 0.222 0.407 0.867
Na has 6 Cl at 2.72–2.80 Å; Li has 4 Cl at 2.35–2.47 Å; Cu has 4 Cl at 2.26–2.59 Å; Ag has 6 Cl at 2.68–3.00 Å.

The relaxation of Na6Li2Cu2AgCl11 on the coarser k-mesh, printed by the script:
step   energy/eV  volume/Å³  force/(eV/Å)  pressure/GPa  cycles
   1  -336.22541    920.179        0.2103        -0.455      14
   2  -336.24513    901.896        0.2163          0.18      15
   3  -336.27817    902.584        0.0655          0.16      15
   4  -336.28273    905.748        0.0256         0.041      15

VASP's OSZICAR for Na6Li2Cu2AgCl11, on the final 6×4×1 k-mesh:
       N       E                     dE             d eps       ncg     rms          rms(c)
DAV:   1    -0.336884167016E+03   -0.33688E+03   -0.11433E+01  9075   0.145E+01    0.829E+00
DAV:   2    -0.336472110234E+03    0.41206E+00   -0.55258E+00  8355   0.170E+01    0.485E+00
DAV:   3    -0.336399596962E+03    0.72513E-01   -0.96283E-01  9870   0.529E+00    0.206E+00
DAV:   4    -0.336406182477E+03   -0.65855E-02   -0.14172E-01  9390   0.177E+00    0.106E+00
DAV:   5    -0.336403321314E+03    0.28612E-02   -0.44563E-02 10155   0.158E+00    0.318E-01
DAV:   6    -0.336402917293E+03    0.40402E-03   -0.78294E-03  9585   0.431E-01    0.190E-01
DAV:   7    -0.336402621583E+03    0.29571E-03   -0.13474E-03  9855   0.208E-01    0.126E-01
DAV:   8    -0.336402447608E+03    0.17398E-03   -0.56527E-04  9360   0.185E-01    0.353E-02
DAV:   9    -0.336402446789E+03    0.81872E-06   -0.19945E-04  9360   0.608E-02    0.300E-02
DAV:  10    -0.336402446407E+03    0.38199E-06   -0.55137E-05  7305   0.279E-02
   1 F= -.33640245E+03 E0= -.33640245E+03  d E =-.313198E-37

Na5Li2CuAgCl9, as DFT relaxed it:
Cm; a 6.656, b 3.828, c 28.493, α 90.0, β 92.9, γ 90.0
Na 2a 0.480 0.500 0.824
Na 2a 0.172 0.500 0.939
Na 2a 0.100 0.500 0.610
Na 2a 0.056 0.000 0.168
Na 2a 0.364 0.000 0.054
Li 2a 0.290 0.000 0.717
Li 2a 0.421 0.500 0.502
Cu 2a 0.365 0.000 0.394
Ag 2a 0.251 0.500 0.283
Cl 2a 0.018 0.000 0.997
Cl 2a 0.135 0.500 0.767
Cl 2a 0.327 0.000 0.882
Cl 2a 0.446 0.500 0.668
Cl 2a 0.063 0.500 0.456
Cl 2a 0.254 0.000 0.553
Cl 2a 0.124 0.000 0.341
Cl 2a 0.210 0.500 0.111
Cl 2a 0.400 0.000 0.226
Na has 6 Cl at 2.74–2.76 Å; Li has 6 Cl at 2.54–2.67 Å; Cu has 2 Cl at 2.14–2.15 Å; Ag has 6 Cl at 2.69–2.91 Å.

The relaxation of Na5Li2CuAgCl9 on the coarser k-mesh, printed by the script:
step   energy/eV  volume/Å³  force/(eV/Å)  pressure/GPa  cycles
   1   -137.5352     366.64         0.214        -0.288      14
   2  -137.53656    359.354         0.215         0.344      11
   3  -137.54569     362.51        0.0164         0.102      14

VASP's OSZICAR for Na5Li2CuAgCl9, on the final 7×7×1 k-mesh:
       N       E                     dE             d eps       ncg     rms          rms(c)
DAV:   1    -0.137695888525E+03   -0.13770E+03   -0.46324E+00  3880   0.134E+01    0.485E+00
DAV:   2    -0.137575955045E+03    0.11993E+00   -0.20901E+00  4128   0.138E+01    0.295E+00
DAV:   3    -0.137550550273E+03    0.25405E-01   -0.34480E-01  4472   0.421E+00    0.141E+00
DAV:   4    -0.137548796048E+03    0.17542E-02   -0.34208E-02  4356   0.118E+00    0.396E-01
DAV:   5    -0.137548140388E+03    0.65566E-03   -0.11521E-02  4640   0.768E-01    0.134E-01
DAV:   6    -0.137547795357E+03    0.34503E-03   -0.25446E-03  4076   0.259E-01    0.112E-01
DAV:   7    -0.137547522470E+03    0.27289E-03   -0.25547E-04  4760   0.129E-01    0.579E-02
DAV:   8    -0.137547296915E+03    0.22556E-03   -0.10815E-04  4080   0.123E-01    0.150E-02
DAV:   9    -0.137547249505E+03    0.47410E-04   -0.71161E-05  4256   0.713E-02    0.143E-02
DAV:  10    -0.137547232446E+03    0.17059E-04   -0.39293E-05  4080   0.384E-02    0.108E-02
DAV:  11    -0.137547227139E+03    0.53074E-05   -0.34117E-05  3232   0.197E-02
   1 F= -.13754723E+03 E0= -.13754723E+03  d E =-.814136E-22

Na5Li2Cu2AgCl10, as DFT relaxed it:
P1; a 3.801, b 5.508, c 19.311, α 89.5, β 88.7, γ 89.7
Na 0.917 0.010 0.108
Na 0.941 0.016 0.902
Na 0.429 0.512 0.008
Na 0.968 0.017 0.694
Na 0.455 0.517 0.802
Li 0.421 0.483 0.209
Li 0.886 0.961 0.292
Cu 0.011 0.321 0.394
Cu 0.497 0.821 0.491
Ag 0.481 0.504 0.597
Cl 0.923 0.528 0.292
Cl 0.915 0.511 0.113
Cl 0.405 0.021 0.211
Cl 0.498 0.068 0.394
Cl 0.429 0.013 0.006
Cl 0.454 0.018 0.799
Cl 0.479 0.031 0.593
Cl 0.967 0.520 0.699
Cl 0.941 0.515 0.905
Cl 0.998 0.572 0.487
Na has 6 Cl at 2.72–2.78 Å; Li has 4 or 5 Cl at 2.39–2.71 Å; Cu has 4 Cl at 2.27–2.40 Å; Ag has 6 Cl at 2.61–2.90 Å.

The relaxation of Na5Li2Cu2AgCl10 on the coarser k-mesh, printed by the script:
step   energy/eV  volume/Å³  force/(eV/Å)  pressure/GPa  cycles
   1  -154.88026    409.936        0.2362        -0.512      14
   2  -154.88733    401.788        0.2413         0.122      14
   3  -154.92242    403.694        0.0924         0.131      14
   4  -154.92376    404.187        0.0519         0.084      15
   5  -154.92522    404.178        0.0162         0.082      15

VASP's OSZICAR for Na5Li2Cu2AgCl10, on the final 6×4×2 k-mesh:
       N       E                     dE             d eps       ncg     rms          rms(c)
DAV:   1    -0.155137808184E+03   -0.15514E+03   -0.53258E+00  8096   0.149E+01    0.555E+00
DAV:   2    -0.154972228375E+03    0.16558E+00   -0.26424E+00  8672   0.165E+01    0.338E+00
DAV:   3    -0.154931344649E+03    0.40884E-01   -0.42056E-01  9128   0.527E+00    0.149E+00
DAV:   4    -0.154929234621E+03    0.21100E-02   -0.47391E-02  8928   0.140E+00    0.496E-01
DAV:   5    -0.154928940513E+03    0.29411E-03   -0.17233E-02  8536   0.724E-01    0.198E-01
DAV:   6    -0.154928523567E+03    0.41695E-03   -0.25737E-03  8392   0.320E-01    0.152E-01
DAV:   7    -0.154928285111E+03    0.23846E-03   -0.49262E-04  8408   0.202E-01    0.720E-02
DAV:   8    -0.154928095663E+03    0.18945E-03   -0.18279E-04  7960   0.138E-01    0.247E-02
DAV:   9    -0.154928050023E+03    0.45640E-04   -0.54782E-05  8632   0.821E-02    0.187E-02
DAV:  10    -0.154928032488E+03    0.17534E-04   -0.26566E-05  6968   0.360E-02    0.927E-03
DAV:  11    -0.154928015583E+03    0.16906E-04   -0.22528E-05  7272   0.338E-02    0.621E-03
DAV:  12    -0.154928016913E+03   -0.13303E-05   -0.22120E-05  6760   0.186E-02
   1 F= -.15492802E+03 E0= -.15492802E+03  d E =-.215271E-21

Na8Li3Cu2AgCl14, as DFT relaxed it:
P1; a 5.509, b 7.714, c 13.783, α 81.5, β 79.5, γ 89.5
Na 0.083 0.178 0.817
Na 0.082 0.669 0.821
Na 0.214 0.252 0.527
Na 0.520 0.391 0.973
Na 0.514 0.893 0.963
Na 0.649 0.963 0.672
Na 0.646 0.466 0.674
Na 0.778 0.035 0.388
Li 0.229 0.749 0.532
Li 0.375 0.816 0.255
Li 0.800 0.546 0.396
Cu 0.029 0.766 0.113
Cu 0.060 0.247 0.127
Ag 0.337 0.330 0.258
Cl 0.150 0.956 0.668
Cl 0.007 0.887 0.959
Cl 0.260 0.557 0.394
Cl 0.148 0.472 0.670
Cl 0.394 0.620 0.116
Cl 0.274 0.018 0.391
Cl 0.582 0.179 0.818
Cl 0.403 0.088 0.116
Cl 0.702 0.745 0.528
Cl 0.581 0.674 0.821
Cl 0.820 0.334 0.257
Cl 0.714 0.262 0.525
Cl 0.013 0.378 0.970
Cl 0.817 0.800 0.260
Na has 6 Cl at 2.69–2.84 Å; Li has 5 or 6 Cl at 2.45–2.98 Å; Cu has 3 Cl at 2.19–2.31 Å; Ag has 6 Cl at 2.66–2.87 Å.

The relaxation of Na8Li3Cu2AgCl14 on the coarser k-mesh, printed by the script:
step   energy/eV  volume/Å³  force/(eV/Å)  pressure/GPa  cycles
   1  -208.53396    576.736        0.2425        -0.407      13
   2  -208.54064    565.276        0.2421         0.188      14
   3  -208.57333    568.321         0.135         0.128      15
   4  -208.57463    570.636        0.1145         0.062      13
   5   -208.5786    569.583        0.0213         0.082      16

VASP's OSZICAR for Na8Li3Cu2AgCl14, on the final 4×3×2 k-mesh:
       N       E                     dE             d eps       ncg     rms          rms(c)
DAV:   1    -0.208775227550E+03   -0.20878E+03   -0.67069E+00  5130   0.155E+01    0.570E+00
DAV:   2    -0.208643646506E+03    0.13158E+00   -0.28729E+00  5565   0.160E+01    0.361E+00
DAV:   3    -0.208595738930E+03    0.47908E-01   -0.56425E-01  6000   0.510E+00    0.175E+00
DAV:   4    -0.208590471392E+03    0.52675E-02   -0.53498E-02  5355   0.139E+00    0.611E-01
DAV:   5    -0.208589760538E+03    0.71085E-03   -0.33319E-02  5490   0.971E-01    0.281E-01
DAV:   6    -0.208588826770E+03    0.93377E-03   -0.48479E-03  5175   0.397E-01    0.211E-01
DAV:   7    -0.208588207480E+03    0.61929E-03   -0.13467E-03  5565   0.172E-01    0.101E-01
DAV:   8    -0.208587684232E+03    0.52325E-03   -0.60544E-04  5580   0.157E-01    0.383E-02
DAV:   9    -0.208587627262E+03    0.56970E-04   -0.97058E-05  5655   0.685E-02    0.328E-02
DAV:  10    -0.208587559199E+03    0.68062E-04   -0.48088E-05  4740   0.557E-02    0.114E-02
DAV:  11    -0.208587554103E+03    0.50964E-05   -0.11324E-04  4995   0.383E-02    0.167E-02
DAV:  12    -0.208587548522E+03    0.55813E-05   -0.20178E-05  3600   0.170E-02
   1 F= -.20858755E+03 E0= -.20858755E+03  d E =-.745777E-16

AgCl, as DFT relaxed it:
Fm-3m; a 5.501, b 5.501, c 5.501, α 90.0, β 90.0, γ 90.0
Ag 4a 0.000 0.000 0.000
Cl 4b 0.500 0.000 0.000
Ag has 6 Cl at 2.75 Å.

The relaxation of AgCl on the coarser k-mesh, printed by the script:
step  energy/eV  volume/Å³  force/(eV/Å)  pressure/GPa  cycles
   1  -25.82283     42.888             0        -1.427       8
   2  -25.82828     42.036             0        -0.418      12
   3   -25.8289     41.612             0         0.152      11

VASP's OSZICAR for AgCl, on the final 7×7×7 k-mesh:
       N       E                     dE             d eps       ncg     rms          rms(c)
DAV:   1    -0.258388770981E+02   -0.25839E+02   -0.69300E-01  1616   0.733E+00    0.960E-01
DAV:   2    -0.258319065239E+02    0.69706E-02   -0.34863E-02  1920   0.233E+00    0.648E-01
DAV:   3    -0.258307514346E+02    0.11551E-02   -0.31037E-03  1952   0.574E-01    0.261E-01
DAV:   4    -0.258305818717E+02    0.16956E-03   -0.91029E-04  1888   0.461E-01    0.364E-02
DAV:   5    -0.258305673550E+02    0.14517E-04   -0.91339E-05  1968   0.148E-01    0.170E-02
DAV:   6    -0.258305715452E+02   -0.41901E-05   -0.65612E-06  1952   0.157E-02    0.820E-03
DAV:   7    -0.258305732684E+02   -0.17232E-05   -0.80796E-07  1744   0.570E-03    0.143E-03
DAV:   8    -0.258305732794E+02   -0.10985E-07   -0.10670E-07  1184   0.411E-03
   1 F= -.25830573E+02 E0= -.25830573E+02  d E =-.128356E-15

The lowest states of the two searches for Na7Li3Cu2AgCl13, in the potential:
group  atoms  Å³/atom  meV/atom
P1        52    20.18       0.0
P1        52    20.16       0.6
P1        52    20.07       0.9
P1        52    20.12       1.1
P1        52    20.33       1.1
P1        52    20.32       1.3
P1        52    20.28       1.4
P1        52    20.36       1.6
P1        52    20.20       1.6
P1        52    20.32       1.6
P1        52    20.39       1.6
P1        52    20.41       1.8

The lowest of them:
P1; a 10.128, b 10.169, c 10.268, α 85.2, β 86.3, γ 86.0
Na 0.438 0.976 0.827
Na 0.472 0.322 0.943
Na 0.821 0.442 0.974
Na 0.173 0.554 0.013
Na 0.511 0.684 0.064
Na 0.246 0.240 0.254
Na 0.940 0.489 0.328
Na 0.643 0.718 0.398
Na 0.684 0.059 0.512
Na 0.019 0.171 0.558
Na 0.370 0.284 0.593
Na 0.058 0.523 0.673
Na 0.750 0.757 0.747
Na 0.098 0.870 0.786
Li 0.781 0.095 0.864
Li 0.853 0.785 0.093
Li 0.213 0.904 0.135
Li 0.563 0.027 0.168
Li 0.895 0.138 0.197
Li 0.338 0.936 0.481
Cu 0.136 0.203 0.939
Cu 0.977 0.839 0.397
Cu 0.698 0.383 0.635
Cu 0.435 0.644 0.696
Ag 0.599 0.359 0.283
Ag 0.273 0.610 0.362
Cl 0.007 0.031 0.995
Cl 0.662 0.894 0.969
Cl 0.696 0.221 0.066
Cl 0.352 0.099 0.054
Cl 0.384 0.460 0.161
Cl 0.031 0.341 0.122
Cl 0.068 0.708 0.208
Cl 0.733 0.588 0.183
Cl 0.771 0.934 0.278
Cl 0.415 0.815 0.279
Cl 0.465 0.138 0.376
Cl 0.110 0.011 0.347
Cl 0.158 0.389 0.459
Cl 0.820 0.258 0.395
Cl 0.881 0.669 0.518
Cl 0.541 0.485 0.510
Cl 0.543 0.851 0.606
Cl 0.242 0.704 0.603
Cl 0.244 0.059 0.661
Cl 0.876 0.981 0.679
Cl 0.883 0.333 0.740
Cl 0.578 0.186 0.736
Cl 0.582 0.555 0.842
Cl 0.237 0.373 0.824
Cl 0.295 0.783 0.945
Cl 0.955 0.661 0.889
Na has 6 Cl at 2.67–2.97 Å; Li has 5 or 6 Cl at 2.42–2.92 Å; Cu has 3 or 4 Cl at 2.23–2.66 Å; Ag has 5 or 6 Cl at 2.66–2.87 Å.

The lowest states of the two searches for Na6Li2Cu2AgCl11, in the potential:
group  atoms  Å³/atom  meV/atom
Cm        44    20.91       0.0
P1        44    20.60       0.5
P1        44    20.60       0.5
P1        44    20.61       0.5
Cm        44    20.88       0.9
P1        44    20.57       1.0
P1        44    20.61       1.1
P1        22    20.49       1.9
P1        22    20.49       1.9
P1        44    20.36       2.2
P1        22    20.24       2.3
P1        22    20.24       2.3

The lowest of them:
P1; a 3.913, b 6.691, c 35.243, α 87.0, β 86.8, γ 90.0
Na 0.574 0.409 0.275
Na 0.029 0.553 0.367
Na 0.437 0.339 0.552
Na 0.483 0.696 0.460
Na 0.891 0.475 0.645
Na 0.619 0.764 0.183
Na 0.074 0.911 0.274
Na 0.529 0.052 0.367
Na 0.937 0.837 0.553
Na 0.983 0.195 0.460
Na 0.390 0.990 0.646
Na 0.120 0.271 0.181
Li 0.354 0.643 0.719
Li 0.245 0.127 0.937
Li 0.724 0.626 0.980
Li 0.335 0.173 0.756
Cu 0.789 0.243 0.846
Cu 0.813 0.684 0.801
Cu 0.267 0.740 0.887
Cu 0.705 0.118 0.019
Ag 0.170 0.627 0.085
Ag 0.663 0.121 0.096
Cl 0.506 0.374 0.413
Cl 0.552 0.732 0.321
Cl 0.414 0.660 0.599
Cl 0.367 0.316 0.693
Cl 0.325 0.821 0.776
Cl 0.734 0.279 0.959
Cl 0.693 0.788 0.040
Cl 0.643 0.454 0.135
Cl 0.097 0.587 0.229
Cl 0.960 0.517 0.506
Cl 0.823 0.324 0.781
Cl 0.006 0.874 0.413
Cl 0.052 0.231 0.321
Cl 0.914 0.160 0.599
Cl 0.869 0.793 0.690
Cl 0.277 0.102 0.870
Cl 0.237 0.775 0.953
Cl 0.190 0.280 0.047
Cl 0.142 0.936 0.136
Cl 0.597 0.090 0.228
Cl 0.460 0.017 0.506
Cl 0.778 0.600 0.866
Na has 6 Cl at 2.71–2.83 Å; Li has 4 Cl at 2.36–2.47 Å; Cu has 4 Cl at 2.29–2.54 Å; Ag has 6 Cl at 2.68–3.06 Å.

The lowest states of the two searches for Na8Li3Cu2AgCl14, in the potential:
group  atoms  Å³/atom  meV/atom
P1        28    20.60       0.0
P1        28    20.59       0.2
P1        56    20.64       0.2
P1        28    20.61       0.4
P1        56    20.65       0.4
P1        56    20.61       0.5
P1        28    20.83       0.7
P1        56    20.67       0.7
P1        28    20.69       1.1
P1        28    20.66       1.3
P1        28    20.73       1.4
P1        56    20.82       1.4

The lowest of them:
P1; a 5.549, b 7.713, c 13.858, α 81.7, β 79.4, γ 89.5
Na 0.083 0.178 0.816
Na 0.081 0.673 0.819
Na 0.216 0.253 0.527
Na 0.518 0.393 0.972
Na 0.512 0.895 0.965
Na 0.650 0.962 0.671
Na 0.647 0.466 0.674
Na 0.781 0.032 0.389
Li 0.244 0.747 0.531
Li 0.379 0.815 0.257
Li 0.810 0.546 0.396
Cu 0.018 0.759 0.114
Cu 0.046 0.252 0.123
Ag 0.349 0.329 0.258
Cl 0.151 0.956 0.667
Cl 0.006 0.888 0.959
Cl 0.255 0.557 0.394
Cl 0.148 0.473 0.669
Cl 0.393 0.619 0.117
Cl 0.276 0.017 0.390
Cl 0.581 0.179 0.818
Cl 0.396 0.092 0.119
Cl 0.696 0.742 0.528
Cl 0.579 0.676 0.822
Cl 0.828 0.333 0.261
Cl 0.715 0.262 0.525
Cl 0.012 0.381 0.966
Cl 0.810 0.795 0.262
Na has 6 Cl at 2.69–2.85 Å; Li has 5 Cl at 2.41–2.65 Å; Cu has 3 Cl at 2.22–2.34 Å; Ag has 6 Cl at 2.67–2.88 Å.

The lowest states of the two searches for Na8Li3Cu3AgCl15, in the potential:
group  atoms  Å³/atom  meV/atom
P1        60    20.50       0.0
P1        30    20.57       0.7
P1        60    20.51       0.8
P1        60    20.57       1.1
P1        60    20.57       1.2
P1        60    20.52       1.3
P1        60    20.77       7.9
P1        60    20.69       7.9
P1        60    20.73       8.0
P1        60    20.78       8.2
P1        60    20.75       8.4
P1        60    20.72       8.6

The lowest of them:
P1; a 3.848, b 16.911, c 19.396, α 77.1, β 89.0, γ 89.9
Na 0.020 0.493 0.003
Na 0.506 0.328 0.140
Na 0.523 0.326 0.936
Na 0.994 0.166 0.269
Na 0.976 0.170 0.469
Na 0.013 0.160 0.065
Na 0.500 0.994 0.203
Na 0.474 0.001 0.404
Na 0.542 0.999 0.796
Na 0.519 0.995 0.999
Na 0.008 0.824 0.138
Na 0.995 0.828 0.345
Na 0.022 0.828 0.932
Na 0.501 0.657 0.273
Na 0.530 0.657 0.868
Na 0.514 0.659 0.071
Li 0.003 0.492 0.202
Li 0.013 0.500 0.799
Li 0.492 0.335 0.335
Li 0.548 0.328 0.757
Li 0.021 0.164 0.864
Li 0.017 0.825 0.740
Cu 0.778 0.047 0.618
Cu 0.468 0.226 0.659
Cu 0.975 0.371 0.529
Cu 0.545 0.511 0.609
Cu 0.869 0.689 0.659
Cu 0.678 0.877 0.545
Ag 0.984 0.498 0.396
Ag 0.491 0.668 0.478
Cl 0.531 0.490 0.900
Cl 0.510 0.493 0.111
Cl 0.494 0.490 0.297
Cl 0.482 0.471 0.507
Cl 0.520 0.474 0.725
Cl 0.031 0.319 0.836
Cl 0.015 0.327 0.039
Cl 0.998 0.335 0.242
Cl 0.987 0.332 0.424
Cl 0.980 0.315 0.645
Cl 0.523 0.160 0.962
Cl 0.503 0.162 0.169
Cl 0.485 0.170 0.368
Cl 0.469 0.155 0.571
Cl 0.519 0.167 0.778
Cl 0.027 0.998 0.898
Cl 0.010 0.992 0.103
Cl 0.988 0.996 0.305
Cl 0.961 0.996 0.507
Cl 0.057 0.970 0.704
Cl 0.528 0.823 0.830
Cl 0.515 0.826 0.036
Cl 0.501 0.824 0.242
Cl 0.493 0.829 0.446
Cl 0.543 0.804 0.651
Cl 0.022 0.659 0.970
Cl 0.007 0.653 0.174
Cl 0.996 0.657 0.378
Cl 0.984 0.622 0.575
Cl 0.037 0.649 0.773
Na has 6 Cl at 2.69–2.90 Å; Li has 5 or 6 Cl at 2.41–2.80 Å; Cu has 3 or 4 Cl at 2.18–2.58 Å; Ag has 5 or 6 Cl at 2.63–2.87 Å.

The lowest states of the two searches for Na5Li2Cu2AgCl10, in the potential:
group  atoms  Å³/atom  meV/atom
P1        20    20.50       0.0
P1        20    20.41       0.3
P1        20    20.36       0.5
P1        20    20.90       1.0
P1        20    20.35       1.3
P1        20    20.61       1.8
P1        20    20.66       2.1
Pm        20    20.65       2.2
P1        40    20.32       2.3
P1        20    20.31       2.5
P1        20    20.54       2.6
P1        60    20.41       2.9

The lowest of them:
P1; a 3.812, b 5.543, c 19.410, α 89.7, β 88.2, γ 89.6
Na 0.910 0.008 0.108
Na 0.938 0.012 0.903
Na 0.419 0.511 0.008
Na 0.969 0.013 0.695
Na 0.453 0.514 0.801
Li 0.427 0.476 0.210
Li 0.874 0.959 0.290
Cu 0.024 0.337 0.394
Cu 0.508 0.840 0.490
Ag 0.487 0.497 0.596
Cl 0.926 0.534 0.290
Cl 0.900 0.510 0.113
Cl 0.397 0.027 0.211
Cl 0.511 0.072 0.391
Cl 0.423 0.011 0.006
Cl 0.453 0.014 0.800
Cl 0.484 0.024 0.596
Cl 0.968 0.516 0.698
Cl 0.937 0.512 0.904
Cl 0.007 0.574 0.490
Na has 6 Cl at 2.71–2.79 Å; Li has 4 or 5 Cl at 2.36–2.81 Å; Cu has 4 Cl at 2.29–2.46 Å; Ag has 6 Cl at 2.62–2.92 Å.

The lowest states of the two searches for Na5Li2CuAgCl9, in the potential:
group  atoms  Å³/atom  meV/atom
Cm        18    20.37       0.0
Cm        18    20.36       0.1
P1        36    20.39       0.4
P1        36    20.38       0.7
P1        18    20.33       0.9
Cm        18    20.32       0.9
Cm        36    20.40       4.4
P1        36    20.43       4.4
Cm        36    20.40       4.6
P1        36    20.41       5.1
Cm        36    20.43       5.2
P1        36    20.40       5.3

The lowest of them:
Cm; a 6.678, b 3.844, c 28.601, α 90.0, β 93.0, γ 90.0
Na 2a 0.021 0.000 0.176
Na 2a 0.328 0.000 0.061
Na 2a 0.402 0.000 0.389
Na 2a 0.441 0.500 0.832
Na 2a 0.135 0.500 0.946
Li 2a 0.212 0.500 0.283
Li 2a 0.076 0.000 0.497
Cu 2a 0.140 0.500 0.605
Ag 2a 0.246 0.000 0.718
Cl 2a 0.481 0.500 0.004
Cl 2a 0.367 0.000 0.233
Cl 2a 0.174 0.500 0.118
Cl 2a 0.056 0.000 0.331
Cl 2a 0.441 0.000 0.543
Cl 2a 0.248 0.500 0.447
Cl 2a 0.373 0.500 0.660
Cl 2a 0.288 0.000 0.889
Cl 2a 0.095 0.500 0.774
Na has 6 Cl at 2.75–2.77 Å; Li has 6 Cl at 2.53–2.71 Å; Cu has 2 Cl at 2.15–2.16 Å; Ag has 6 Cl at 2.69–2.91 Å.
